# Inelastic neutron scattering: LuGa2W3, polymorph S4

LuGa2W3 is treated as an alloy, with no charges.

Inelastic neutron scattering of polymorph S4: peaks of a powder's coherent one-phonon spectrum at 20 K, from the learned potential's phonons, averaged over Q from 2 to 10 1/Å
A peak is a bin, 0.45 meV wide, that stands over three combined standard errors above the dip between it and any higher one. The search starts after the first bin that lies wholly above 0.1 THz, and at most the ten highest are listed.
| Energy (meV) | THz | S (fm² per meV and atom) | Standard error of S over ten batches of directions |
| --- | --- | --- | --- |
| 6.6 | 1.59 | 0.0909 | ±0.0033 |
| 9.3 | 2.24 | 0.1651 | ±0.0034 |
| 16.0 | 3.88 | 0.0996 | ±0.0014 |
| 17.9 | 4.32 | 0.0929 | ±0.0015 |
| 23.7 | 5.74 | 0.0860 | ±0.0020 |
| 25.1 | 6.07 | 0.0833 | ±0.0017 |
| 27.8 | 6.72 | 0.0643 | ±0.0019 |
| 29.6 | 7.16 | 0.0318 | ±0.0018 |
| 34.6 | 8.36 | 0.1037 | ±0.0036 |

Limits and warnings
The bars cover the sampling alone. Incoherent scattering, absorption, scattering by several phonons and the modes' widths are left out, as is which Q and E an instrument can reach.

Wall time and hardware
The phonons, the pair distributions and the neutron spectra together, in the learned potential, for S4 (48 atoms in the cell): 77 s on one H100 and 20 CPU cores, both shared with up to five other calculations.
